# Phonons of SrTe in DFT: SrSn3PbTe9

Calculated with VASP (r²SCAN+rVV10) and phonopy.

## The displacements

| Run | Atom | Displacement (Å) | Energy above the undisplaced cell (meV) | Restoring force over displacement (eV/Å²) | Electronic steps |
| --- | --- | --- | --- | --- | --- |
| 1 | Sr 1 | 0.0190 −0.0000 −0.0063 | 0.77 | 3.830 | 10 |
| 2 | Te 14 | 0.0190 −0.0000 −0.0063 | 0.81 | 4.070 | 10 |
| 3 | Sr 1 | −0.0190 0.0000 0.0063 | 0.77 | 3.830 | 10 |
| 4 | Te 14 | −0.0190 0.0000 0.0063 | 0.81 | 4.070 | 10 |

## The run that the report quotes

```
DAV:   4    -0.635331624836E+03    0.11985E-02   -0.18597E-02  2392   0.404E-01    0.197E+00
DAV:   5    -0.635331998385E+03   -0.37355E-03   -0.12362E-03  2336   0.136E-01    0.609E-01
DAV:   6    -0.635331917300E+03    0.81086E-04   -0.33458E-04  2424   0.456E-02    0.155E-01
DAV:   7    -0.635331918892E+03   -0.15926E-05   -0.74418E-05  2344   0.192E-02    0.184E-02
DAV:   8    -0.635331920334E+03   -0.14415E-05   -0.26755E-06  1968   0.373E-03    0.207E-02
DAV:   9    -0.635331921330E+03   -0.99622E-06   -0.48938E-07  1376   0.243E-03    0.129E-03
DAV:  10    -0.635331921232E+03    0.97560E-07   -0.15465E-07  1312   0.848E-04
   1 F= -.63533192E+03 E0= -.63533192E+03  d E =-.193859E-22
```

```
  FREE ENERGIE OF THE ION-ELECTRON SYSTEM (eV)
  ---------------------------------------------------
  free  energy   TOTEN  =      -635.33192123 eV

  energy  without entropy=     -635.33192123  energy(sigma->0) =     -635.33192123
 POSITION                                       TOTAL-FORCE (eV/Angst)
 -----------------------------------------------------------------------------------
      3.33633      3.33633      3.33633        -0.000462      0.001026      0.001812
      3.33633      6.67265      6.67265        -0.023496     -0.000020      0.000846
      6.67265      3.33632     -0.00000         0.001299     -0.000647     -0.001116
      6.67265      6.67265      3.33633        -0.002943      0.000089      0.007526
     -0.00000      3.33633      0.00000        -0.003513     -0.001010      0.000870
      6.67265      3.33633      6.67265        -0.003534     -0.000920      0.000934
      0.00000     -0.00000      3.33633        -0.002920      0.000107      0.007680
      0.00000      3.33633      6.67265         0.001281     -0.000616     -0.001099
      3.33633      0.00000     -0.00000        -0.021253     -0.000082      0.000951
     -0.00000      6.67265      3.33632         0.000422     -0.000756     -0.000061
      3.33632     -0.00000      6.67265         0.000967      0.001819     -0.000308
      3.33633      6.67265      0.00000         0.000958      0.001839     -0.000344
      6.67265     -0.00000      3.33633         0.000419     -0.000798     -0.000078
      9.99000     -0.00000     -3.33000         0.077301      0.000186     -0.025496
      0.00000      3.33632      3.33633         0.000531      0.001307      0.000654
      0.00000      6.67265      6.67265        -0.006359      0.000086      0.004264
      3.33632      3.33633      0.00000        -0.002674     -0.003452     -0.000058
      3.33632      6.67265      3.33633        -0.001550     -0.000274     -0.002701
      3.33633      0.00000      3.33632        -0.001573     -0.000282     -0.002603
      3.33633      3.33632      6.67265        -0.002772     -0.003481     -0.000057
      6.67265      0.00000      0.00000        -0.006354      0.000097      0.004338
      6.67265      3.33633      3.33632         0.000535      0.001244      0.000682
      6.67265      0.00000      6.67265        -0.002569      0.003447     -0.000149
      6.67265      6.67265      0.00000         0.000408     -0.001145      0.001821
      0.00000      0.00000      6.67265         0.000401     -0.001152      0.001833
      0.00000      6.67265     -0.00000        -0.002550      0.003387     -0.000141
 -----------------------------------------------------------------------------------
    total drift:                                0.000001      0.000001      0.000006
```

## Frequencies at the wave vectors that the supercell holds, in THz

(0.385, 0.462, 0.154): 1.57 1.94 2.80 3.50 3.68 3.92

(0.077, −0.308, 0.231): 1.93 2.63 2.76 3.23 3.59 4.11

Further known sources of error: the phonons' missing dipole–dipole term.
